# Tests for magnetic moments: CrGaPRu3O9

The nominal charges in CrGaPRu3O9 are Cr +3, Ga +3, P +3, Ru +3 and O -2.

Our DFT code, spin-polarised r²SCAN+U with U in eV of Cr 3.67, Ru 3.54, polymorph S32, seeded moments: free atoms (some lines and columns)
Crystal: 30 atoms, lattice volume = 302.805 Å³
Starting moments: Σ|m| = 36.24 μB on 10 of 30 sites
SCF iter   1: F=-61240.452318 eV  dr2=1.95e2  M=33.241 μB ∫|m|=33.762 μB
SCF iter   2: F=-61392.924593 eV  dr2=2.32e1  M=29.369 μB ∫|m|=30.059 μB
SCF iter  10: F=-61417.593515 eV  dr2=1.63e-1  M=20.000 μB ∫|m|=21.494 μB
SCF iter  18: F=-61423.621149 eV  dr2=3.95e-6  M=12.000 μB ∫|m|=12.703 μB
SCF converged after 18 iterations
Magnetization: 12.0000 μB (140.0000 up, 128.0000 down)
Absolute magnetization: 12.6975 μB (∫|ρ↑−ρ↓|, with the PAW one-centre terms)
E sigma→0 (E₀):  -61423.621149 eV

Our DFT code, spin-polarised r²SCAN+U with U in eV of Cr 3.67, Ru 4.05, polymorph S33, seeded moments: last state (some lines and columns)
Crystal: 60 atoms, lattice volume = 605.075 Å³
Starting moments: Σ|m| = 20.39 μB on 16 of 60 sites
SCF iter   1: dr2=7.07e1  M=18.943 μB ∫|m|=21.020 μB
SCF iter   2: dr2=3.63e1  M=18.887 μB ∫|m|=20.853 μB
SCF iter  10: F=-122842.218194 eV  dr2=3.51e-2  M=22.000 μB ∫|m|=23.592 μB
SCF iter  19: F=-122843.417205 eV  dr2=1.46e-7  M=22.000 μB ∫|m|=24.885 μB
SCF converged after 19 iterations
Magnetization: 22.0000 μB (279.0000 up, 257.0000 down)
Absolute magnetization: 24.8878 μB (∫|ρ↑−ρ↓|, with the PAW one-centre terms)
E sigma→0 (E₀):  -122843.417205 eV

